# Searches of neighbouring compositions: Dy3Au4F13

DFT here is VASP in r²SCAN+rVV10. “The potential” is a learned interatomic potential.

DyAu2F9, as DFT relaxed it:
P21/c; a 10.317, b 7.848, c 7.990, α 90.0, β 99.2, γ 90.0
Dy 4e 0.791 0.257 0.801
Au 4e 0.143 0.263 0.691
Au 2b 0.500 0.500 0.500
Au 2d 0.500 0.000 0.500
F 4e 0.016 0.292 0.846
F 4e 0.858 0.320 0.066
F 4e 0.124 0.500 0.620
F 4e 0.268 0.265 0.041
F 4e 0.614 0.413 0.850
F 4e 0.156 0.026 0.756
F 4e 0.337 0.868 0.966
F 4e 0.571 0.820 0.151
F 4e 0.366 0.551 0.807
Dy has 8 F at 2.18–2.47 Å; Au has 4 F at 1.90–1.96 Å.

The relaxation of DyAu2F9 on the coarser k-mesh, printed by the script:
step   energy/eV  volume/Å³  force/(eV/Å)  pressure/GPa  cycles
   1  -733.77967    651.565        0.4616         0.949       9
   2  -733.82735    638.617        0.4643         1.622      12
   3  -733.94252    638.343        0.0517        -0.075      13
   4  -733.93666    638.545        0.0467          0.05      12
   5  -733.94791    638.566        0.0142         0.028      12

VASP's OSZICAR for DyAu2F9, on the final 3×3×3 k-mesh:
       N       E                     dE             d eps       ncg     rms          rms(c)
DAV:   1    -0.733920072476E+03   -0.73392E+03   -0.98515E+00  8783   0.221E+01    0.178E+01
DAV:   2    -0.733941246382E+03   -0.21174E-01   -0.87047E-01 10200   0.637E+00    0.838E+00
DAV:   3    -0.733950346422E+03   -0.91000E-02   -0.10287E-01 10303   0.204E+00    0.328E+00
DAV:   4    -0.733950826999E+03   -0.48058E-03   -0.77047E-03 10440   0.768E-01    0.666E-01
DAV:   5    -0.733950741575E+03    0.85425E-04   -0.24774E-03 10088   0.385E-01    0.135E-01
DAV:   6    -0.733950736017E+03    0.55574E-05   -0.26912E-04  7664   0.142E-01    0.874E-02
DAV:   7    -0.733950733408E+03    0.26089E-05   -0.45820E-05  5448   0.480E-02
   1 F= -.73395073E+03 E0= -.73395073E+03  d E =-.814343E-27

DyAuF6, as DFT relaxed it:
C2/m; a 8.315, b 10.210, c 5.309, α 90.0, β 106.8, γ 90.0
Dy 4h 0.500 0.682 0.500
Au 4i 0.692 0.000 0.916
F 4i 0.868 0.000 0.563
F 8j 0.525 0.130 0.761
F 8j 0.855 0.135 0.070
F 4f 0.250 0.250 0.500
Dy has 8 F at 2.19–2.34 Å; Au has 4 F at 1.93–1.94 Å.

The relaxation of DyAuF6 on the coarser k-mesh, printed by the script:
step   energy/eV  volume/Å³  force/(eV/Å)  pressure/GPa  cycles
   1  -241.59085    220.751        0.3865         0.151       7
   2  -241.60753    216.467        0.3653         0.776      11
   3  -241.63679     215.67        0.0316        -0.065      10
   4  -241.63757    215.785        0.0132         0.094      10

VASP's OSZICAR for DyAuF6, on the final 5×4×4 k-mesh:
       N       E                     dE             d eps       ncg     rms          rms(c)
DAV:   1    -0.241619666491E+03   -0.24162E+03   -0.33195E+00  7166   0.207E+01    0.942E+00
DAV:   2    -0.241635005398E+03   -0.15339E-01   -0.28672E-01  8700   0.487E+00    0.470E+00
DAV:   3    -0.241637334474E+03   -0.23291E-02   -0.27375E-02  8439   0.123E+00    0.143E+00
DAV:   4    -0.241637542613E+03   -0.20814E-03   -0.24465E-03  8932   0.759E-01    0.195E-01
DAV:   5    -0.241637535387E+03    0.72266E-05   -0.27618E-04  9198   0.201E-01    0.541E-02
DAV:   6    -0.241637538418E+03   -0.30311E-05   -0.55985E-05  8020   0.908E-02    0.243E-02
DAV:   7    -0.241637539879E+03   -0.14607E-05   -0.47753E-06  3900   0.424E-02
   1 F= -.24163754E+03 E0= -.24163754E+03  d E =-.495506E-29

Au3F8, as DFT relaxed it:
P21/c; a 5.126, b 10.652, c 7.641, α 90.0, β 132.1, γ 90.0
Au 4e 0.731 0.319 0.046
Au 2b 0.500 0.000 0.000
F 4e 0.626 0.478 0.893
F 4e 0.962 0.901 0.142
F 4e 0.857 0.345 0.702
F 4e 0.424 0.269 0.251
Au has 4 F at 1.92–2.16 Å.

The relaxation of Au3F8 on the coarser k-mesh, printed by the script:
step   energy/eV  volume/Å³  force/(eV/Å)  pressure/GPa  cycles
   1  -365.99343    337.036        0.1444        -1.691      22
   2  -366.07007    330.326        0.1604        -1.379      12
   3  -366.14504    323.681        0.1338        -1.112      13
   4  -366.21986    315.363        0.0675         -0.58      14
   5  -366.24332    307.229         0.069        -0.183      14
   6  -366.24844    307.027        0.0226         0.129      12
   7  -366.24901    309.706         0.019         -0.01      13

VASP's OSZICAR for Au3F8, on the final 5×4×2 k-mesh:
       N       E                     dE             d eps       ncg     rms          rms(c)
DAV:   1     0.666390593953E+04    0.66639E+04   -0.11665E+05 13328   0.241E+03
DAV:   2     0.827060381243E+03   -0.58368E+04   -0.54765E+04 12376   0.125E+03
DAV:   3    -0.347073141544E+03   -0.11741E+04   -0.11179E+04 23412   0.683E+02
DAV:   4    -0.492190039193E+03   -0.14512E+03   -0.14041E+03 22984   0.291E+02
DAV:   5    -0.504813947134E+03   -0.12624E+02   -0.12450E+02 24472   0.842E+01
DAV:   6    -0.505396246944E+03   -0.58230E+00   -0.57688E+00 23056   0.184E+01    0.631E+01
DAV:   7    -0.373945661479E+03    0.13145E+03   -0.60261E+01 22104   0.803E+01    0.436E+01
DAV:   8    -0.366210751595E+03    0.77349E+01   -0.26804E+01 24640   0.486E+01    0.433E+01
DAV:   9    -0.366600303723E+03   -0.38955E+00   -0.21421E+00 23312   0.938E+00    0.417E+01
DAV:  10    -0.366320130326E+03    0.28017E+00   -0.15979E+00 21824   0.140E+01    0.188E+01
DAV:  11    -0.366279164143E+03    0.40966E-01   -0.80740E-01 23264   0.785E+00    0.611E+00
DAV:  12    -0.366256588447E+03    0.22576E-01   -0.20798E-01 23840   0.316E+00    0.352E+00
DAV:  13    -0.366251006392E+03    0.55821E-02   -0.24492E-02 24248   0.133E+00    0.245E+00
DAV:  14    -0.366246541308E+03    0.44651E-02   -0.20538E-02 22176   0.124E+00    0.149E+00
DAV:  15    -0.366252200570E+03   -0.56593E-02   -0.13610E-02 21752   0.701E-01    0.448E-01
DAV:  16    -0.366252698191E+03   -0.49762E-03   -0.15792E-03 22456   0.413E-01    0.314E-01
DAV:  17    -0.366252933828E+03   -0.23564E-03   -0.26736E-04 23560   0.127E-01    0.152E-01
DAV:  18    -0.366252979693E+03   -0.45865E-04   -0.13692E-04 21552   0.129E-01    0.526E-02
DAV:  19    -0.366252978819E+03    0.87416E-06   -0.86877E-06  8536   0.538E-02
   1 F= -.36625298E+03 E0= -.36625298E+03  d E =-.422135E-17  mag=     2.0003

AuF3, as DFT relaxed it:
P6122; a 4.983, b 4.983, c 16.606, α 90.0, β 90.0, γ 120.0
Au 6b 0.766 0.531 0.750
F 12c 0.778 0.457 0.162
F 6a 0.141 0.000 0.000
Au has 4 F at 1.90–2.01 Å.

The relaxation of AuF3 on the coarser k-mesh, printed by the script:
step   energy/eV  volume/Å³  force/(eV/Å)  pressure/GPa  cycles
   1  -374.31084    374.243        0.1617        -1.473       9
   2  -374.35379    366.797         0.162        -0.895      27
   3  -374.38723    357.555         0.033        -0.266      15
   4  -374.38253    350.825        0.0159         0.442      18
   5     -374.39    354.488        0.0095         0.193      13
   6  -374.39091    357.068        0.0047        -0.075      12

VASP's OSZICAR for AuF3, on the final 5×5×2 k-mesh:
       N       E                     dE             d eps       ncg     rms          rms(c)
DAV:   1    -0.374396485087E+03   -0.37440E+03   -0.48515E+00  4976   0.196E+01    0.105E+01
DAV:   2    -0.374388374386E+03    0.81107E-02   -0.26476E-01  5824   0.580E+00    0.552E+00
DAV:   3    -0.374394061591E+03   -0.56872E-02   -0.30615E-02  5824   0.156E+00    0.150E+00
DAV:   4    -0.374394620524E+03   -0.55893E-03   -0.24411E-03  5952   0.601E-01    0.183E-01
DAV:   5    -0.374394641471E+03   -0.20947E-04   -0.34544E-04  5936   0.214E-01    0.887E-02
DAV:   6    -0.374394671058E+03   -0.29587E-04   -0.13445E-04  4872   0.889E-02    0.530E-02
DAV:   7    -0.374394678816E+03   -0.77576E-05   -0.11297E-05  2240   0.643E-02    0.195E-02
DAV:   8    -0.374394680972E+03   -0.21565E-05   -0.61067E-06  2008   0.270E-02
   1 F= -.37439468E+03 E0= -.37439468E+03  d E =-.592258E-15

The lowest states of the two searches for DyAuF6, in the potential:
group   atoms  Å³/atom  meV/atom
C2/m       16    13.80       0.0
P21        16    15.10      10.7
P21        16    15.11      10.7
C2/c       16    14.20      10.8
C2/c       16    14.20      10.8
P21        16    14.24      10.9
P41212     32    14.21      12.8
P-1        32    14.05      14.9
P-1        16    13.74      16.2
P-1        16    13.85      17.5
P21/m      16    13.35      17.7
C2/c       16    14.27      17.8

The lowest of them:
C2/m; a 8.372, b 10.228, c 5.383, α 90.0, β 106.7, γ 90.0
Dy 4h 0.500 0.684 0.500
Au 4i 0.695 0.000 0.919
F 4i 0.871 0.000 0.567
F 8j 0.532 0.130 0.762
F 8j 0.855 0.132 0.077
F 4f 0.250 0.250 0.500
Dy has 8 F at 2.20–2.34 Å; Au has 4 F at 1.92 Å.

The lowest of them:
P-1; a 4.601, b 7.862, c 9.441, α 94.8, β 100.9, γ 100.8
Dy 2i 0.862 0.249 0.841
Dy 2i 0.494 0.700 0.845
Au 2i 0.165 0.246 0.497
F 2i 0.657 0.622 0.640
F 2i 0.315 0.030 0.179
F 2i 0.014 0.887 0.367
F 2i 0.718 0.488 0.928
F 2i 0.547 0.275 0.632
F 2i 0.665 0.798 0.082
F 2i 0.853 0.539 0.244
F 2i 0.904 0.227 0.078
F 2i 0.217 0.789 0.636
Dy has 7 F at 2.17–2.38 Å; Au has 4 F at 1.92–1.93 Å.

The lowest of them:
P1; a 7.929, b 8.126, c 10.675, α 74.8, β 80.9, γ 70.1
Dy 0.564 0.735 0.764
Dy 0.414 0.306 0.683
Dy 0.052 0.682 0.803
Dy 0.876 0.267 0.729
Dy 0.250 0.635 0.353
Dy 0.293 0.410 0.079
Dy 0.120 0.002 0.004
Dy 0.752 0.382 0.120
Dy 0.612 0.954 0.028
Au 0.815 0.014 0.463
Au 0.724 0.602 0.421
Au 0.229 0.119 0.436
F 0.295 0.765 0.724
F 0.917 0.451 0.529
F 0.555 0.533 0.955
F 0.164 0.214 0.788
F 0.871 0.247 0.942
F 0.856 0.539 0.765
F 0.414 0.896 0.917
F 0.484 0.027 0.660
F 0.631 0.765 0.537
F 0.595 0.471 0.706
F 0.754 0.801 0.872
F 0.682 0.672 0.110
F 0.707 0.170 0.299
F 0.261 0.827 0.172
F 0.894 0.854 0.637
F 0.454 0.488 0.492
F 0.171 0.545 0.636
F 0.196 0.905 0.417
F 0.718 0.214 0.589
F 0.815 0.430 0.313
F 0.010 0.165 0.156
F 0.962 0.782 0.379
F 0.089 0.095 0.599
F 0.989 0.976 0.832
F 0.007 0.482 0.006
F 0.621 0.154 0.837
F 0.354 0.154 0.269
F 0.875 0.920 0.084
F 0.524 0.752 0.320
F 0.579 0.217 0.082
F 0.128 0.512 0.245
F 0.183 0.702 0.980
F 0.302 0.435 0.859
F 0.321 0.140 0.034
F 0.455 0.477 0.210
F 0.271 0.319 0.473
Dy has 7 to 9 F at 2.14–2.63 Å; Au has 4 F at 1.90–2.24 Å.

The lowest states of the two searches for DyAu2F9, in the potential:
group  atoms  Å³/atom  meV/atom
P21/c     48    13.57       0.0
P-1       24    13.90       4.2
Cc        24    13.86      11.1
P-1       48    13.78      12.0
P-1       24    13.59      12.3
P-1       48    14.10      12.6
P-1       48    14.10      12.6
P-1       24    14.23      13.1
P-1       24    14.23      13.1
P1        24    13.82      17.1
P1        24    14.20      17.4
P-1       24    14.29      19.8

The lowest of them:
P21/c; a 10.362, b 7.906, c 8.056, α 90.0, β 99.2, γ 90.0
Dy 4e 0.789 0.257 0.799
Au 4e 0.142 0.261 0.692
Au 2b 0.500 0.500 0.500
Au 2d 0.500 0.000 0.500
F 4e 0.014 0.285 0.843
F 4e 0.855 0.317 0.063
F 4e 0.128 0.497 0.631
F 4e 0.266 0.265 0.045
F 4e 0.614 0.413 0.853
F 4e 0.154 0.025 0.749
F 4e 0.338 0.873 0.964
F 4e 0.571 0.821 0.145
F 4e 0.370 0.559 0.810
Dy has 8 F at 2.19–2.48 Å; Au has 4 F at 1.89–1.94 Å.

The lowest states of the two searches for DyAuF5, in the potential:
group  atoms  Å³/atom  meV/atom
C2/c      28    15.84       0.0
C2/c      28    15.84       0.0
P-1       42    15.84       2.4
P-1       42    15.84       2.4
P21/c     28    14.38       4.2
P-1       56    15.79       4.7
P-1       42    15.71       5.6
P-1       42    15.71       5.6
P21/c     28    15.68       6.1
P21/c     28    15.67       6.1
P-1       14    15.78       6.1
C2        14    15.59      13.4

The lowest of them:
C2/c; a 9.379, b 6.996, c 13.656, α 90.0, β 98.1, γ 90.0
Dy 8f 0.805 0.962 0.717
Au 8f 0.415 0.046 0.558
F 8f 0.515 0.445 0.661
F 8f 0.314 0.771 0.690
F 8f 0.283 0.148 0.659
F 8f 0.251 0.043 0.455
F 8f 0.570 0.040 0.667
Dy has 8 F at 2.20–2.37 Å; Au has 3 F at 1.93–2.11 Å; Au–Au contacts of 2.48 Å.

The lowest states of the two searches for Dy3Au2F13, in the potential:
group  atoms  Å³/atom  meV/atom
P1        36    14.13       0.0
P1        36    14.45       0.3
P1        54    13.91       1.8
P1        36    14.22       2.4
P1        36    14.09       4.8
P1        36    14.97       5.7
P1        36    14.17       5.8
P1        54    13.85       5.9
P1        54    13.89       7.5
P1        54    13.56       7.6
P1        54    13.78       8.2
P1        54    13.56       8.6

The lowest of them:
P1; a 6.427, b 8.022, c 10.543, α 80.5, β 86.8, γ 71.6
Dy 0.208 0.121 0.561
Dy 0.731 0.045 0.776
Dy 0.227 0.969 0.979
Dy 0.191 0.657 0.554
Dy 0.730 0.525 0.731
Dy 0.229 0.507 0.944
Au 0.660 0.433 0.375
Au 0.761 0.446 0.131
Au 0.680 0.005 0.385
Au 0.679 0.958 0.160
F 0.017 0.927 0.644
F 0.992 0.880 0.400
F 0.389 0.684 0.016
F 0.517 0.353 0.098
F 0.604 0.951 0.971
F 0.210 0.389 0.518
F 0.025 0.812 0.903
F 0.915 0.140 0.902
F 0.536 0.324 0.828
F 0.940 0.232 0.411
F 0.973 0.972 0.141
F 0.698 0.793 0.758
F 0.594 0.090 0.570
F 0.858 0.495 0.928
F 0.847 0.648 0.549
F 0.381 0.850 0.527
F 0.391 0.933 0.181
F 0.373 0.655 0.767
F 0.535 0.478 0.582
F 0.231 0.233 0.003
F 0.333 0.066 0.771
F 0.099 0.504 0.743
F 0.375 0.139 0.361
F 0.021 0.537 0.132
F 0.899 0.253 0.667
F 0.372 0.621 0.356
Dy has 8 or 9 F at 2.13–2.59 Å; Au has 3 F at 1.92–2.34 Å; Au–Au contacts of 2.46 Å.

The lowest states of the two searches for Dy3Au3F13, in the potential:
group  atoms  Å³/atom  meV/atom
P1        38    13.80       0.0
P-1       38    14.74       6.5
P1        38    13.63      10.5
P1        38    14.33      11.1
P1        38    13.90      11.7
P1        38    14.17      14.3
P1        38    14.26      14.3
P1        38    14.88      17.3
P1        38    14.78      19.5
P1        38    14.82      20.3
P1        38    14.91      22.8
P-1       38    15.23      23.4

The lowest of them:
P1; a 4.457, b 6.319, c 18.662, α 86.0, β 89.2, γ 90.0
Dy 0.824 0.156 0.132
Dy 0.805 0.080 0.504
Dy 0.704 0.853 0.317
Dy 0.214 0.655 0.129
Dy 0.193 0.576 0.506
Dy 0.315 0.354 0.317
Au 0.304 0.886 0.669
Au 0.189 0.971 0.871
Au 0.696 0.208 0.837
Au 0.695 0.891 0.949
Au 0.695 0.790 0.814
Au 0.360 0.353 0.949
F 0.167 0.010 0.316
F 0.554 0.485 0.784
F 0.390 0.665 0.247
F 0.893 0.777 0.563
F 0.352 0.927 0.497
F 0.667 0.234 0.017
F 0.636 0.165 0.248
F 0.606 0.066 0.621
F 0.630 0.139 0.384
F 0.002 0.716 0.718
F 0.369 0.998 0.132
F 0.896 0.846 0.202
F 0.887 0.799 0.429
F 0.853 0.510 0.315
F 0.049 0.484 0.888
F 0.146 0.364 0.068
F 0.110 0.269 0.565
F 0.650 0.425 0.500
F 0.904 0.878 0.065
F 0.139 0.343 0.203
F 0.393 0.642 0.615
F 0.385 0.636 0.385
F 0.204 0.114 0.726
F 0.679 0.502 0.135
F 0.393 0.700 0.018
F 0.120 0.300 0.429
Dy has 8 or 9 F at 2.17–2.63 Å; Au has 1 to 4 F at 1.90–3.34 Å.

The lowest states of the two searches for Dy3Au5F13, in the potential:
group  atoms  Å³/atom  meV/atom
P1        42    14.19       0.0
P1        42    14.23       3.0
P1        42    14.50       4.6
P1        42    14.73       7.3
P1        42    13.79       9.3
P1        42    14.57       9.9
P1        42    15.22      18.6
P1        42    15.21      18.9
P1        42    14.83      19.9
P1        42    14.84      20.2
P1        42    15.36      20.5
P1        42    15.27      20.9

The lowest of them:
P1; a 7.443, b 7.509, c 11.948, α 79.3, β 84.9, γ 65.3
Dy 0.900 0.392 0.884
Dy 0.397 0.902 0.877
Dy 0.877 0.887 0.808
Dy 0.165 0.074 0.174
Dy 0.640 0.064 0.097
Dy 0.139 0.574 0.092
Au 0.880 0.625 0.452
Au 0.641 0.544 0.190
Au 0.501 0.955 0.477
Au 0.942 0.264 0.536
Au 0.584 0.559 0.621
Au 0.568 0.225 0.571
Au 0.203 0.438 0.629
Au 0.182 0.733 0.472
Au 0.272 0.367 0.410
Au 0.580 0.533 0.407
F 0.928 0.612 0.722
F 0.586 0.951 0.725
F 0.892 0.991 0.613
F 0.127 0.004 0.362
F 0.457 0.014 0.249
F 0.134 0.358 0.254
F 0.350 0.661 0.991
F 0.922 0.877 0.003
F 0.117 0.090 0.977
F 0.862 0.092 0.190
F 0.182 0.763 0.198
F 0.803 0.708 0.181
F 0.205 0.233 0.786
F 0.849 0.199 0.784
F 0.178 0.864 0.786
F 0.692 0.311 0.995
F 0.588 0.069 0.906
F 0.085 0.569 0.906
F 0.578 0.588 0.792
F 0.479 0.390 0.194
F 0.960 0.390 0.075
F 0.447 0.901 0.069
F 0.745 0.951 0.395
F 0.264 0.973 0.569
F 0.720 0.702 0.923
F 0.324 0.267 0.062
Dy has 8 or 9 F at 2.14–2.53 Å; Au has 0 to 2 F at 1.96–2.48 Å; Au–Au contacts of 2.56 Å.

The lowest states of the two searches for Dy3Au6F13, in the potential:
group  atoms  Å³/atom  meV/atom
P1        44    13.44       0.0
P1        44    13.56       2.9
P1        44    13.57       5.4
P1        44    13.32       6.3
P1        44    13.43      10.0
P1        44    13.59      10.3
P1        22    14.84      17.2
P-1       44    14.46      20.2
P1        44    14.50      22.2
P1        44    14.71      22.2
P1        44    14.76      22.5
P1        44    14.56      22.6

The lowest of them:
P1; a 6.603, b 6.814, c 15.020, α 85.1, β 88.6, γ 61.5
Dy 0.884 0.004 0.626
Dy 0.514 0.710 0.629
Dy 0.197 0.368 0.623
Dy 0.130 0.077 0.359
Dy 0.489 0.374 0.397
Dy 0.794 0.742 0.393
Au 0.895 0.347 0.864
Au 0.602 0.918 0.852
Au 0.159 0.872 0.871
Au 0.546 0.691 0.162
Au 0.127 0.525 0.164
Au 0.894 0.319 0.087
Au 0.726 0.119 0.975
Au 0.978 0.620 0.966
Au 0.376 0.410 0.854
Au 0.548 0.595 0.974
Au 0.144 0.852 0.059
Au 0.275 0.142 0.975
F 0.813 0.420 0.351
F 0.523 0.285 0.546
F 0.954 0.669 0.694
F 0.456 0.054 0.431
F 0.237 0.331 0.309
F 0.439 0.438 0.702
F 0.177 0.252 0.765
F 0.206 0.869 0.719
F 0.626 0.637 0.773
F 0.163 0.727 0.374
F 0.073 0.105 0.212
F 0.488 0.481 0.243
F 0.616 0.899 0.088
F 0.810 0.083 0.772
F 0.385 0.325 0.094
F 0.222 0.052 0.575
F 0.902 0.095 0.475
F 0.540 0.012 0.672
F 0.843 0.369 0.627
F 0.201 0.698 0.570
F 0.555 0.627 0.472
F 0.762 0.073 0.331
F 0.882 0.723 0.241
F 0.774 0.792 0.542
F 0.476 0.840 0.307
F 0.101 0.439 0.471
Dy has 8 to 10 F at 2.21–2.70 Å; Au has 1 to 4 F at 1.94–3.37 Å.

The lowest states of the two searches for Au3F8, in the potential:
group  atoms  Å³/atom  meV/atom
P21/c     22    14.35       0.0
P21/c     22    14.34       0.0
P21/c     44    14.21       1.9
P-1       22    14.33       2.5
P21/c     22    14.32       2.8
P21/c     22    14.32       2.8
P21/c     22    14.27       4.0
P21/c     44    14.26       4.0
P2/c      44    14.65       8.5
P2/c      44    14.66       8.5
Pna21     44    14.75       8.9
Pna21     44    14.84       9.8

The lowest of them:
P21/c; a 5.225, b 10.616, c 7.682, α 90.0, β 132.2, γ 90.0
Au 4e 0.361 0.680 0.545
Au 2d 0.500 0.000 0.500
F 4e 0.160 0.523 0.394
F 4e 0.335 0.099 0.647
F 4e 0.553 0.657 0.198
F 4e 0.085 0.733 0.754
Au has 4 F at 1.89–2.14 Å.
